# A search for the first reaction for F1-1: AcV9Sn2

Its self-consistent runs, the preliminary ones and those for corrections included. Energies and band edges depend on the cutoff and k-points, and different programs and functionals share no zero
| Program | Functional | Cutoff (eV) | Cell | Å³/atom | k-points | Energy (eV) | Pressure (GPa) | Largest force (eV/Å) |
| --- | --- | --- | --- | --- | --- | --- | --- | --- |
| VASP | r2scan+rvv10 (spin) | 500 | Ac8Sn6 | 37.606 | 3 | −704.51500 |  | 0.1273 |
| VASP | r2scan+rvv10 | 600 | Ac8Sn6 | 37.617 | 4 | −704.68203 | 0.070 | 0.0132 |
| VASP | r2scan+rvv10 (spin) | 500 | Ac8Sn6 | 37.617 | 8 | −704.67000 |  | 0.0037 |
| VASP | r2scan+rvv10 | 500 | Ac8Sn6 | 37.617 | 8 | −704.67000 |  | 0.0048 |
| VASP | r2scan+rvv10 | 600 | Ac8Sn6 | 37.617 | 10 | −704.69534 | 0.110 | 0.0041 |
| VASP | r2scan+rvv10 (spin) | 500 | V6Sn2 | 15.079 | 8 | −144.33254 |  | 0.0000 |
| VASP | r2scan+rvv10 (spin) | 600 | V6Sn2 | 14.899 | 8 | −144.42422 | 0.236 | 0.0000 |
| VASP | r2scan+rvv10 | 500 | V6Sn2 | 14.899 | 19 | −144.35977 |  | 0.0000 |
| VASP | r2scan+rvv10 (spin) | 500 | V6Sn2 | 14.899 | 19 | −144.36343 |  | 0.0000 |
| VASP | r2scan+rvv10 (spin) | 500 | V6Sn2 | 14.899 | 35 | −144.37693 |  | 0.2932 |
| VASP | r2scan+rvv10 (spin) | 500 | V6Sn2 | 14.899 | 39 | −144.36349 |  | 0.0001 |
| VASP | r2scan+rvv10 (spin) | 500 | V12Sn4 | 14.899 | 24 | −288.70995 |  | 0.0297 |
| VASP | r2scan+rvv10 (spin) | 600 | V6Sn2 | 14.899 | 58 | −144.45953 | 0.385 | 0.0706 |
| VASP | r2scan+rvv10 (spin) | 600 | V6Sn2 | 14.899 | 58 | −144.46414 | 1.761 | 0.1404 |
| VASP | r2scan+rvv10 (spin) | 500 | Ac6Sn10 | 32.275 | 7 | −665.34091 |  | 0.1778 |
| VASP | r2scan+rvv10 | 600 | Ac6Sn10 | 31.615 | 8 | −665.42763 | 0.001 | 0.0221 |
| VASP | r2scan+rvv10 (spin) | 500 | Ac6Sn10 | 31.615 | 15 | −665.32729 |  | 0.0685 |
| VASP | r2scan+rvv10 | 500 | Ac6Sn10 | 31.615 | 15 | −665.32730 |  | 0.0717 |
| VASP | r2scan+rvv10 | 600 | Ac6Sn10 | 31.615 | 24 | −665.37135 | 0.133 | 0.0768 |
| VASP | r2scan+rvv10 (spin) | 500 | Ac2Sn2H2 | 23.738 | 12 | −196.98771 |  | 0.1493 |
| VASP | r2scan+rvv10 | 600 | Ac2Sn2H2 | 23.190 | 18 | −197.00919 | 0.008 | 0.0119 |
| VASP | r2scan+rvv10 (spin) | 500 | Ac2Sn2H2 | 23.190 | 42 | −197.00908 |  | 0.0632 |
| VASP | r2scan+rvv10 | 500 | Ac2Sn2H2 | 23.190 | 42 | −197.00908 |  | 0.0654 |
| VASP | r2scan+rvv10 | 600 | Ac2Sn2H2 | 23.190 | 70 | −197.02364 | −0.034 | 0.0597 |
| VASP | r2scan+rvv10 (spin) | 500 | Ac1H3 | 12.266 | 10 | −81.32689 |  | 0.0000 |
| VASP | r2scan+rvv10 | 600 | Ac1H3 | 12.199 | 8 | −81.31694 | −0.011 | 0.0000 |
| VASP | r2scan+rvv10 | 600 | Ac1H3 | 12.199 | 22 | −81.34617 | −0.277 | 0.0000 |
| VASP | r2scan+rvv10 (spin) | 500 | Ac6Sn8 | 34.195 | 6 | −616.00791 |  | 0.2539 |
| VASP | r2scan+rvv10 | 600 | Ac6Sn8 | 33.787 | 9 | −616.14610 | −0.002 | 0.0021 |
| VASP | r2scan+rvv10 (spin) | 500 | Ac6Sn8 | 33.787 | 20 | −616.04106 |  | 0.0529 |
| VASP | r2scan+rvv10 | 500 | Ac6Sn8 | 33.787 | 20 | −616.04106 |  | 0.0527 |
| VASP | r2scan+rvv10 | 600 | Ac6Sn8 | 33.787 | 32 | −616.06499 | 0.038 | 0.0425 |
| VASP | r2scan+rvv10 (spin) | 500 | V6Sn2H2 | 12.534 | 12 | −152.34465 |  | 0.1101 |
| VASP | r2scan+rvv10 | 600 | V6Sn2H2 | 12.323 | 16 | −152.52439 | 0.194 | 0.0160 |
| VASP | r2scan+rvv10 (spin) | 500 | V6Sn2H2 | 12.323 | 45 | −152.39857 |  | 0.0225 |
| VASP | r2scan+rvv10 | 500 | V6Sn2H2 | 12.323 | 45 | −152.39857 |  | 0.0217 |
| VASP | r2scan+rvv10 (spin) | 500 | V6Sn2H2 | 12.323 | 45 | −152.39850 |  | 0.0246 |
| VASP | r2scan+rvv10 (spin) | 500 | V6Sn2H2 | 12.323 | 45 | −152.39819 |  | 0.0396 |
| VASP | r2scan+rvv10 (spin) | 500 | V6Sn2H2 | 12.323 | 65 | −152.39571 |  | 0.0451 |
| VASP | r2scan+rvv10 (spin) | 500 | V6Sn2H2 | 12.323 | 45 | −152.39312 |  | 0.0543 |
| VASP | r2scan+rvv10 (spin) | 500 | V6Sn2H2 | 12.323 | 45 | −152.39862 |  | 0.0253 |
| VASP | r2scan+rvv10 (spin) | 600 | V6Sn2H2 | 12.323 | 75 | −152.50581 | 0.308 | 0.0207 |

Further known sources of error: forms, sites, paths or phases that the search missed.
